# A swap for F1-1: Sr2CdSi6Pb3O18

Its self-consistent runs, the preliminary ones and those for corrections included. Energies and band edges depend on the cutoff and k-points, and different programs and functionals share no zero. A gap that is reported also takes in k-points off these meshes
| Program | Functional | Cutoff (eV) | Cell | Å³/atom | k-points | Energy (eV) | Band edges on its mesh (eV) | Pressure (GPa) | Largest force (eV/Å) |
| --- | --- | --- | --- | --- | --- | --- | --- | --- | --- |
| Our DFT code | r2scan+rvv10 | 500 | Sr4Pb6Cd2Si12O36 | 13.838 | 7 | −130441.27099 | 6.2788 10.4935 | −0.186 | 0.0589 |
| Our DFT code | r2scan+rvv10 | 500 | Sr4Pb6Cd2Si12O36 | 13.826 | 7 | −130441.27403 | 6.3005 10.5118 | −0.005 | 0.0033 |
| Our DFT code | r2scan+rvv10 | 500 | Sr4Pb6Cd2Si12O36 | 13.826 | 31 | −130441.27406 | 6.3167 10.4929 | −0.005 | 0.0033 |
| Our DFT code | r2scan+rvv10 | 500 | Sr8Pb12Cd4Si24O72 | 13.826 | 3 | −260882.49830 | 6.5447 10.5098 | −0.066 | 0.0106 |
| Our DFT code | r2scan+rvv10 (spin) | 500 | Sr8Pb12Cd4Si24O72 | 13.826 | 3 | −260882.49830 | 6.5447 10.5098 | −0.066 | 0.0106 |
| Our DFT code | r2scan+rvv10 | 500 | Sr8Pb12Cd4Si24O72 | 13.826 | 3 | −260882.51560 | 6.3304 10.5356 | −0.038 | 0.0140 |
| Our DFT code | r2scan+rvv10 (spin) | 500 | Sr8Pb12Cd4Si24O72 | 13.826 | 3 | −260882.51560 | 6.3304 10.5356 | −0.038 | 0.0140 |
| Our DFT code | r2scan+rvv10 | 500 | Pb12Sr8Cd4Si24O72 | 13.826 | 3 | −260882.47946 | 6.3265 10.5323 | −0.044 | 0.0089 |
| Our DFT code | r2scan+rvv10 (spin) | 500 | Pb12Sr8Cd4Si24O72 | 13.826 | 3 | −260882.47946 | 6.3266 10.5323 | −0.044 | 0.0089 |
| Our DFT code | r2scan+rvv10 | 500 | Sr4Pb6Cd2Si12O36 | 13.826 | 13 | −130441.27410 | 6.3170 10.4857 | −0.005 | 0.0033 |
| Our DFT code | r2scan+rvv10 | 500 | Sr4Pb6Cd2Si12O36 | 13.826 | 7 | −130441.27403 | 6.3005 10.5118 |  |  |
| Our DFT code | r2scan+rvv10 | 500 | Sr4Pb6Cd2Si12O36 | 13.826 | 6 | −130441.27372 | 6.3107 10.5347 | −0.005 | 0.0034 |
| Our DFT code | r2scan+rvv10 | 500 | Sr8Pb12Cd4Si24O72 | 13.826 | 7 | −260882.51634 | 6.3312 10.4834 | −0.038 | 0.0139 |
| Our DFT code | r2scan+rvv10 | 500 | Sr8Pb12Cd4Si24O72 | 13.826 | 7 | −260882.49913 | 6.5451 10.4952 | −0.065 | 0.0105 |
| Our DFT code | r2scan+rvv10 | 500 | Pb12Sr8Cd4Si24O72 | 13.826 | 7 | −260882.48019 | 6.3280 10.4906 | −0.044 | 0.0090 |
| Our DFT code | r2scan+rvv10 | 500 | Sr8Pb12Cd4Si24O72 | 13.826 | 3 | −260882.54734 | 6.3102 10.5337 | −0.005 | 0.0126 |
| Our DFT code | r2scan+rvv10 | 500 | Sr8Si24Pb12Cd4O72 | 13.826 | 3 | −260875.84723 | 6.7858 10.0625 | −0.112 | 0.0142 |
| Our DFT code | r2scan+rvv10 (spin) | 500 | Sr8Si24Pb12Cd4O72 | 13.826 | 3 | −260875.84723 | 6.7858 10.0625 | −0.112 | 0.0142 |
| Our DFT code | r2scan+rvv10 | 500 | Sr8Si24Pb12Cd4O72 | 13.826 | 3 | −260875.58592 | 6.8856 10.0984 | 0.122 | 0.0260 |
| Our DFT code | r2scan+rvv10 (spin) | 500 | Sr8Si24Pb12Cd4O72 | 13.826 | 3 | −260875.58592 | 6.8856 10.0984 | 0.122 | 0.0260 |
| Our DFT code | r2scan+rvv10 | 500 | Sr8Si24Pb12Cd4O72 | 13.826 | 3 | −260875.18983 | 6.7149 10.2109 | −0.681 | 0.0131 |
| Our DFT code | r2scan+rvv10 (spin) | 500 | Sr8Si24Pb12Cd4O72 | 13.826 | 3 | −260875.18983 | 6.7149 10.2109 | −0.681 | 0.0131 |
| Our DFT code | r2scan+rvv10 | 500 | Sr8Si24Pb12Cd4O72 | 13.826 | 7 | −260875.84791 | 6.7861 10.0625 | −0.112 | 0.0143 |
| Our DFT code | r2scan+rvv10 | 500 | Sr8Pb12Cd4Si24O72 | 13.826 | 3 | −260882.54728 | 6.3099 10.5331 | −0.004 | 0.0212 |
